# Phonons of InI3 in DFT: Ra2HoIn2I13

Calculated with VASP (r²SCAN+rVV10) and phonopy.

## The displacements

| Run | Atom | Displacement (Å) | Energy above the undisplaced cell (meV) | Restoring force over displacement (eV/Å²) | Electronic steps |
| --- | --- | --- | --- | --- | --- |
| 1 | In 1 | −0.0135 0.0100 −0.0109 | 1.06 | 5.493 | 12 |
| 2 | In 1 | −0.0065 0.0000 0.0189 | 1.07 | 5.398 | 9 |
| 3 | I 13 | −0.0135 0.0100 −0.0109 | 0.58 | 4.552 | 14 |
| 4 | I 13 | −0.0065 0.0000 0.0189 | 0.48 | 2.625 | 15 |
| 5 | I 19 | 0.0000 0.0200 0.0000 | −0.20 | 3.007 | 14 |
| 6 | I 19 | −0.0135 0.0100 −0.0109 | −0.26 | 1.698 | 12 |
| 7 | I 19 | −0.0065 0.0000 0.0189 | 0.09 | 4.522 | 12 |
| 8 | In 1 | 0.0135 −0.0100 0.0109 | 1.15 | 5.604 | 9 |
| 9 | I 13 | 0.0135 −0.0100 0.0109 | 1.21 | 4.376 | 12 |
| 10 | I 13 | 0.0065 0.0000 −0.0189 | 0.57 | 2.596 | 12 |
| 11 | I 19 | −0.0000 −0.0200 −0.0000 | 1.39 | 2.937 | 15 |
| 12 | I 19 | 0.0135 −0.0100 0.0109 | 0.92 | 1.702 | 9 |
| 13 | I 19 | 0.0065 0.0000 −0.0189 | 1.68 | 4.395 | 12 |
| 14 | In 1 | 0.0065 0.0000 −0.0189 | 1.08 | 5.419 | 12 |

## The run that the report quotes

```
DAV:   6    -0.117167074086E+04    0.42264E-03   -0.17723E-03   944   0.389E-01    0.426E-01
DAV:   7    -0.117167072893E+04    0.11929E-04   -0.76440E-04   952   0.229E-01    0.907E-02
DAV:   8    -0.117167073210E+04   -0.31735E-05   -0.60869E-05   984   0.819E-02    0.865E-02
DAV:   9    -0.117167073429E+04   -0.21846E-05   -0.10829E-06   392   0.240E-02    0.101E-01
DAV:  10    -0.117167071870E+04    0.15585E-04   -0.16193E-05   528   0.974E-02    0.229E-02
DAV:  11    -0.117167072372E+04   -0.50145E-05   -0.44302E-05   768   0.506E-02    0.227E-02
DAV:  12    -0.117167072334E+04    0.37238E-06   -0.68865E-07   344   0.157E-02
   1 F= -.11716707E+04 E0= -.11716707E+04  d E =-.386770E-14
```

```
  FREE ENERGIE OF THE ION-ELECTRON SYSTEM (eV)
  ---------------------------------------------------
  free  energy   TOTEN  =     -1171.67072334 eV

  energy  without entropy=    -1171.67072334  energy(sigma->0) =    -1171.67072334
 POSITION                                       TOTAL-FORCE (eV/Angst)
 -----------------------------------------------------------------------------------
     -3.62828      4.20058     -0.01644        -0.037686      0.004440      0.101666
     -2.35678     10.50136      6.90812         0.001694      0.004130      0.001359
     -7.26948     10.50136      0.00497        -0.000369      0.005001      0.003371
     -5.99152      4.20058      6.91060         0.002180      0.005283     -0.002823
     -9.62625     10.50136      6.91309         0.001587      0.005146      0.001206
      0.00000     10.50136      0.00000        -0.000546      0.004986      0.003086
     -7.26948     14.70175      0.00497        -0.000479      0.008849      0.018271
     -5.99152      8.40097      6.91060         0.001330     -0.004804     -0.001189
     -2.35678      2.10020      6.90812         0.000395     -0.005153     -0.000108
     -9.62625     14.70175      6.91309         0.000091     -0.004603     -0.000428
      0.00000      2.10020      0.00000         0.000419     -0.018406      0.018216
     -3.63474      8.40097      0.00248         0.006911     -0.004820      0.014205
     -8.50442     12.60156      8.62656        -0.020277     -0.000243     -0.004170
     -2.51290      6.30078      1.71595        -0.031064     -0.009589     -0.023247
     -7.42561      6.30078     -5.18720        -0.018335     -0.001815     -0.004737
     -6.14764     12.60156      1.71844        -0.020713     -0.001942     -0.006755
     -9.78238      6.30078      1.72092        -0.021144      0.001060     -0.005449
     -4.86968      6.30078      8.62407        -0.020126     -0.000416     -0.003970
     -4.88643     14.76823     -1.69210        -0.039349      0.024064      0.008880
     -3.60847      8.46745      5.21354        -0.038691      0.039863      0.029469
     -8.52117      8.46745     -1.68961        -0.036962      0.040463      0.028728
     -7.24321     14.76823      5.21602        -0.039498      0.040276      0.030564
    -10.87795      8.46745      5.21850        -0.042128      0.040613      0.029105
     -5.96524      8.46745     12.12165        -0.038195      0.039782      0.027262
     -5.83539     12.60156     12.10277         0.020390      0.001951      0.002273
     -8.39131     12.60156     -1.70850         0.022595      0.001829      0.004304
     -4.75657      6.30078     -1.71099         0.009525      0.010083     -0.014171
     -3.47861     12.60156      5.19465         0.020606      0.000229      0.004849
     -7.11335      6.30078      5.19713         0.020765      0.000524      0.005194
    -10.74809     12.60156      5.19962         0.019968     -0.001161      0.003667
     -8.37456      4.13410      8.60767         0.037866     -0.038799     -0.028523
     -2.38305     10.43488      1.69707         0.038965     -0.037981     -0.030443
     -7.29575     10.43488     -5.20608         0.037603     -0.039706     -0.031912
     -6.01779      4.13410      1.69955         0.065264     -0.048740     -0.061089
     -9.65252     10.43488      1.70203         0.037545     -0.039868     -0.029310
     -4.73982     10.43488      8.60518         0.036994     -0.040061     -0.029227
     -8.52117     16.73566     -1.68961        -0.038352     -0.040116      0.026905
     -7.24321     10.43488      5.21602        -0.039072     -0.039812      0.029628
     -3.60847      4.13410      5.21354        -0.038218     -0.041078      0.030168
    -10.87795     16.73566      5.21850        -0.038659     -0.039925      0.029374
     -5.96524      4.13410     12.12165        -0.007769     -0.031180     -0.004156
     -4.88643     10.43488     -1.69210        -0.037130     -0.041811      0.028240
     -4.73982      2.16667      8.60518         0.036542      0.039527     -0.028241
     -7.29575     14.76823     -5.20608         0.039024      0.039432     -0.029945
     -8.37456      8.46745      8.60767         0.037440      0.039916     -0.029312
     -2.38305      2.16667      1.69707         0.037126      0.055440     -0.049756
     -6.01779      8.46745      1.69955         0.037846      0.040017     -0.031607
     -9.65252     14.76823      1.70203         0.034089      0.039124     -0.029420
 -----------------------------------------------------------------------------------
    total drift:                                0.001760      0.000193      0.000498
```

## Frequencies at the wave vectors that the supercell holds, in THz

(−0.333, −0.167, 0.500): 0.73 0.89 1.08 1.11 1.20 1.39 1.46 1.68 1.83 2.06 2.11 2.28 2.34 2.60 2.73 2.99 3.50 3.50 3.59 3.89 4.04 4.53 4.57 4.91

(0.000, 0.500, 0.500): 0.86 0.89 0.99 1.37 1.38 1.48 1.59 1.65 1.69 1.75 2.12 2.21 2.33 2.58 3.06 3.07 3.48 3.50 3.52 3.97 4.02 4.49 4.53 4.65

(−0.333, 0.333, 0.000): 0.94 0.95 1.12 1.26 1.29 1.29 1.44 1.57 1.95 2.06 2.07 2.13 2.26 2.78 2.88 3.20 3.32 3.49 3.50 3.99 4.05 4.57 4.62 4.85

Further known sources of error: the mesh of k-points or wave vectors.
